# The study of a defect for S3: RbCu2BO3

Its self-consistent runs, the preliminary ones and those for corrections included. Energies and band edges depend on the cutoff and k-points, and different programs and functionals share no zero. A gap that is reported also takes in k-points off these meshes
| Program | Functional | Cutoff (eV) | Cell | Å³/atom | k-points | Energy (eV) | Band edges on its mesh (eV) | Pressure (GPa) | Largest force (eV/Å) |
| --- | --- | --- | --- | --- | --- | --- | --- | --- | --- |
| Our DFT code | r2scan+rvv10 | 500 | Rb4Cu8B4O12 | 16.027 | 10 | −73603.62254 | 6.2269 8.0711 | −0.107 | 0.0712 |
| Our DFT code | r2scan+rvv10 | 500 | Rb4Cu8B4O12 | 15.980 | 10 | −73603.62372 | 6.2596 8.1113 | −0.002 | 0.0052 |
| Our DFT code | r2scan+rvv10 | 500 | Rb4Cu8B4O12 | 15.980 | 24 | −73603.62391 | 6.2596 8.1113 | −0.002 | 0.0052 |
| Our DFT code | r2scan (the frozen core as stored) | 500 | Rb4Cu8B4O12 | 15.980 | 10 | −73622.43177 | 6.2857 8.1942 | 0.847 | 0.0668 |
| Our DFT code | r2scan (the frozen core as stored) | 500 | Rb4Cu8B4O12 | 15.980 | 24 | −73622.43195 | 6.2857 8.1942 | 0.847 | 0.0668 |
| Our DFT code | r2scan (the frozen core as stored) | 500 | Rb4Cu8B4O12 | 15.980 | 24 | −73622.43195 | 6.2857 8.1942 |  |  |
| Our DFT code | hse06 (the frozen core as stored) | 500 | Rb4Cu8B4O12 | 15.980 | 8 | −73514.59078 | 5.5895 8.6256 |  |  |
| Our DFT code | r2scan (the frozen core as stored) | 500 | Rb4Cu8B4O12 | 15.980 | 16 | −73622.43195 | 6.2857 8.1942 | 0.847 | 0.0668 |
| VASP | r2scan | 420 | Rb4Cu8B4O12 | 15.980 | 16 | −285.74979 |  | 0.336 | 0.0985 |
| VASP | r2scan+rvv10 | 420 | Rb4Cu8B4O12 | 15.980 | 16 | −279.44955 |  | −0.495 | 0.0786 |
| Our DFT code | r2scan | 500 | Rb4Cu8B4O12 | 15.980 | 10 | −73622.40705 | 6.2876 8.1962 | 0.885 | 0.0534 |
| Our DFT code | r2scan | 500 | Rb4Cu8B4O12 | 15.980 | 24 | −73622.40723 | 6.2876 8.1962 | 0.885 | 0.0534 |
| Our DFT code | r2scan | 500 | Rb4Cu8B4O12 | 15.980 | 10 | −73622.40705 | 6.2876 8.1962 |  |  |
| Our DFT code | r2scan | 500 | Rb4Cu8B4O12 | 15.980 | 23 | −73622.40729 | 6.2877 8.1962 |  |  |
| VASP | r2scan+rvv10 | 420 | B12 | 7.224 | 32 | −87.84934 |  | 0.041 | 0.0627 |
| VASP | r2scan+rvv10 | 420 | Be2 | 7.907 | 259 | −8.67467 |  | 0.134 | 0.0000 |
| VASP | r2scan+rvv10 | 420 | Cu1 | 11.438 | 145 | −10.53634 |  | −1.909 | 0.0000 |
| VASP | r2scan+rvv10 | 420 | Rb1 | 94.471 | 35 | −13.64191 |  | −0.075 | 0.0000 |
| Our DFT code | r2scan+rvv10 (spin) | 500 | Cu2O2 | 10.677 | 57 | −14394.76581 |  | −0.889 | 0.0009 |
| Our DFT code | r2scan+rvv10 (spin) | 500 | Cu2O2 | 10.638 | 113 | −14394.76814 |  | −0.014 | 0.0028 |
| Our DFT code | r2scan+rvv10 | 420 | Cu2O2 | 10.638 | 116 | −14394.62069 |  | −0.837 | 0.0030 |
| Our DFT code | r2scan+rvv10 (spin) | 420 | Cu2O2 | 10.638 | 116 | −14394.75003 |  | −0.060 | 0.0028 |
| Our DFT code | r2scan+rvv10 (spin) | 420 | Cu2O2 | 10.638 | 197 | −14394.79806 |  | −0.336 | 0.0027 |
| Our DFT code | r2scan+rvv10 (spin) | 420 | Cu4O4 | 10.638 | 63 | −28789.60323 |  | −0.071 | 0.0028 |
| Our DFT code | r2scan+rvv10 (spin) | 420 | Cu2O2 | 10.638 | 116 | −14394.75036 |  | −0.029 | 0.0028 |
| Our DFT code | r2scan+rvv10 (spin) | 420 | Cu4O4 | 10.638 | 63 | −28789.58935 |  | −0.024 | 0.0025 |
| Our DFT code | r2scan+rvv10 (spin) | 420 | Cu4O4 | 10.638 | 60 | −28789.62604 |  | −0.342 | 0.1676 |
| Our DFT code | r2scan+rvv10 (spin) | 420 | Cu8O8 | 10.638 | 39 | −57579.22887 |  | −0.292 | 0.0034 |
| Our DFT code | r2scan+rvv10 (spin) | 420 | Cu2O2 | 10.638 | 141 | −14394.74978 |  | −0.024 | 0.0028 |
| Our DFT code | r2scan+rvv10 (spin) | 420 | Cu4O4 | 10.638 | 58 | −28789.65440 | 11.1935 11.5971 | −0.193 | 0.0041 |
| Our DFT code | r2scan+rvv10 (spin) | 500 | Cu4O4 | 10.640 | 36 | −28789.69017 | 11.1938 11.5972 | 0.012 | 0.0047 |
| Our DFT code | r2scan+rvv10 | 500 | Cu2O2 | 10.600 | 113 | −14394.64297 |  | 0.077 | 0.0009 |
| Our DFT code | r2scan+rvv10 (spin) | 500 | Cu4O4 | 10.640 | 138 | −28789.69015 | 11.2001 11.5973 | 0.012 | 0.0047 |
| Our DFT code | r2scan+rvv10 | 500 | Cu2O2 | 10.600 | 1233 | −14394.64695 |  | 0.121 | 0.0013 |
| Our DFT code | r2scan+rvv10 (spin) | 500 | Rb6B6O12 | 16.156 | 6 | −27444.47527 | 3.2181 7.6390 | −0.688 | 0.1142 |
| Our DFT code | r2scan+rvv10 | 500 | Rb6B6O12 | 15.701 | 6 | −27444.51428 | 3.4320 7.9685 | −0.036 | 0.0180 |
| Our DFT code | r2scan+rvv10 | 500 | Rb6B6O12 | 15.701 | 19 | −27444.51428 | 3.4320 7.9685 | −0.036 | 0.0180 |
| Our DFT code | r2scan+rvv10 (spin) | 500 | Cu2O2 | 10.639 | 42 | −14394.76616 |  | −0.154 | 0.0000 |
| Our DFT code | r2scan+rvv10 (spin) | 500 | Cu2O2 | 10.636 | 80 | −14394.76821 |  | −0.001 | 0.0000 |
| Our DFT code | r2scan+rvv10 | 420 | Cu2O2 | 10.636 | 80 | −14394.62088 |  | −0.786 | 0.0000 |
| Our DFT code | r2scan+rvv10 (spin) | 420 | Cu2O2 | 10.636 | 80 | −14394.75001 |  | −0.007 | 0.0000 |
| Our DFT code | r2scan+rvv10 (spin) | 420 | Cu2O2 | 10.636 | 125 | −14394.79798 |  | −0.283 | 0.0000 |
| Our DFT code | r2scan+rvv10 (spin) | 420 | Cu4O4 | 10.636 | 45 | −28789.60368 |  | −0.020 | 0.0000 |
| Our DFT code | r2scan+rvv10 (spin) | 420 | Cu2O2 | 10.636 | 80 | −14394.75039 |  | 0.045 | 0.0000 |
| Our DFT code | r2scan+rvv10 (spin) | 420 | Cu4O4 | 10.636 | 45 | −28789.58922 |  | 0.029 | 0.0000 |
| Our DFT code | r2scan+rvv10 (spin) | 420 | Cu4O4 | 10.636 | 48 | −28789.62603 |  | −0.290 | 0.1678 |
| Our DFT code | r2scan+rvv10 (spin) | 420 | Cu8O8 | 10.636 | 27 | −57579.29105 |  | −0.130 | 0.0000 |
| Our DFT code | r2scan+rvv10 (spin) | 420 | Cu2O2 | 10.636 | 93 | −14394.74977 |  | 0.037 | 0.0000 |
| Our DFT code | r2scan+rvv10 (spin) | 420 | Cu4O4 | 10.636 | 40 | −28789.65468 | 11.1973 11.6001 | −0.140 | 0.0017 |
| Our DFT code | r2scan+rvv10 (spin) | 500 | Cu4O4 | 10.647 | 26 | −28789.69264 | 11.1855 11.5904 | 0.012 | 0.0019 |
| Our DFT code | r2scan+rvv10 | 500 | Cu2O2 | 10.613 | 80 | −14394.64065 |  | 0.006 | 0.0000 |
| Our DFT code | r2scan+rvv10 (spin) | 500 | Cu4O4 | 10.647 | 93 | −28789.69260 | 11.1855 11.5920 | 0.013 | 0.0019 |
| Our DFT code | r2scan+rvv10 | 500 | Cu2O2 | 10.613 | 785 | −14394.64641 |  | −0.028 | 0.0000 |
| Our DFT code | r2scan+rvv10 (spin) | 500 | Be2O2 | 6.847 | 48 | −1329.85330 | 5.6030 14.1053 | −0.901 | 0.0160 |
| Our DFT code | r2scan+rvv10 | 500 | Be2O2 | 6.819 | 30 | −1329.85363 | 5.6567 14.1970 | 0.013 | 0.0036 |
| Our DFT code | r2scan+rvv10 | 500 | Be2O2 | 6.819 | 120 | −1329.85365 | 5.6568 14.1970 | 0.014 | 0.0036 |
| Our DFT code | r2scan+rvv10 (spin) | 500 | Rb12Cu20O16 | 21.012 | 6 | −181016.71790 | 6.0230 7.8099 | −1.357 | 0.1419 |
| Our DFT code | r2scan+rvv10 | 500 | Rb12Cu20O16 | 20.039 | 4 | −181016.90458 | 6.5160 8.3520 | −0.005 | 0.0132 |
| Our DFT code | r2scan+rvv10 | 500 | Rb12Cu20O16 | 20.039 | 18 | −181016.90478 | 6.5198 8.3520 | −0.005 | 0.0132 |

Its other runs
| Program | Run | Functional | Cutoff or basis | Atoms | k-mesh | Charge | Energy (eV) | Levels round the gap (eV) |
| --- | --- | --- | --- | --- | --- | --- | --- | --- |
| VASP | supercell | pbesol | 420 eV | 84 | one point |  | −504.17973 | 0.822 0.940 2.913 3.079 |
| VASP | supercell | pbesol | 420 eV | 84 | one point | -1 | −498.77875 | 0.885 1.089 2.878 3.094 |
| VASP | supercell | pbesol | 420 eV | 84 | one point | +1 | −500.64533 | 0.615 0.710 0.835 2.861 |
| VASP | supercell | pbesol | 420 eV | 84 | one point | +1 | −500.64576 | 0.616 0.710 0.835 2.862 |
| VASP | supercell | pbesol | 420 eV | 84 | one point | +1 | −500.63247 | 0.621 0.710 0.834 2.866 |
| VASP | supercell | pbesol | 420 eV | 84 | one point |  | −499.79202 | 0.751 0.873 2.874 3.066; 0.714 0.809 0.953 2.893 |
| VASP | supercell | pbesol | 420 eV | 84 | one point |  | −499.79253 | 0.752 0.874 2.875 3.067; 0.717 0.810 0.955 2.894 |
| VASP | supercell | r2scan+rvv10 | 420 eV | 84 | one point |  | −838.35301 | 0.782 0.899 3.072 3.244 |
| VASP | supercell | r2scan+rvv10 | 420 eV | 84 | one point | -1 | −833.09180 | 0.811 1.072 3.027 3.254 |
| VASP | supercell | r2scan+rvv10 | 420 eV | 84 | one point | +1 | −834.88632 | 0.569 0.673 0.799 3.018 |
| VASP | supercell | r2scan+rvv10 | 420 eV | 84 | one point |  | −834.08993 | 0.685 0.808 3.023 3.227; 0.691 0.796 0.951 3.055 |
| VASP | supercell distorted for a carrier | pbesol | 420 eV | 84 | one point | -1 | −498.66985 | 1.131 1.319 2.818 3.061 |
| VASP | supercell distorted for a carrier | pbesol | 420 eV | 84 | one point | -1 | −498.63171 | 1.173 1.357 2.813 3.056 |
| VASP | supercell distorted for a carrier | pbesol | 420 eV | 84 | one point | -1 | −498.63119 | 1.173 1.360 2.813 3.054 |
| VASP | supercell distorted for a carrier | pbesol | 420 eV | 84 | one point | -1 | −498.63451 | 1.171 1.355 2.817 3.053 |
| VASP | supercell distorted for a carrier | pbesol | 420 eV | 84 | one point | -1 | −498.63871 | 1.146 1.354 2.812 3.052 |
| VASP | supercell distorted for a carrier | r2scan+rvv10 | 420 eV | 84 | one point | -1 | −832.97505 | 1.006 1.316 2.971 3.224 |
| VASP | supercell | pbesol | 420 eV | 84 | one point | -1 | −498.78271 | 0.889 1.101 2.874 3.095 |
| VASP | supercell | pbesol | 420 eV | 84 | one point |  | −504.17497 | 0.822 0.941 2.905 3.071 |
